# Phonons of AlAgSe2 in DFT: AlAg10B5Se6S8

Calculated with VASP (r²SCAN+rVV10) and phonopy.

## The displacements

| Run | Atom | Displacement (Å) | Energy above the undisplaced cell (meV) | Restoring force over displacement (eV/Å²) | Electronic steps |
| --- | --- | --- | --- | --- | --- |
| 1 | Al 1 | −0.0055 0.0165 −0.0099 | 2.19 | 10.971 | 13 |
| 2 | Al 6 | −0.0055 0.0165 −0.0099 | 2.20 | 11.058 | 13 |
| 3 | Se 11 | −0.0000 0.0000 0.0200 | 1.60 | 8.071 | 13 |
| 4 | Se 11 | −0.0055 0.0165 −0.0099 | 2.32 | 11.504 | 13 |
| 5 | Se 11 | −0.0165 −0.0055 −0.0099 | 1.56 | 7.843 | 13 |
| 6 | Ag 31 | −0.0055 0.0165 −0.0099 | 0.63 | 3.165 | 11 |
| 7 | Ag 36 | −0.0055 0.0165 −0.0099 | 0.64 | 3.197 | 13 |
| 8 | Al 1 | 0.0055 −0.0165 0.0099 | 2.14 | 10.651 | 11 |
| 9 | Al 6 | 0.0055 −0.0165 0.0099 | 2.12 | 10.530 | 11 |
| 10 | Se 11 | 0.0000 −0.0000 −0.0200 | 1.64 | 8.071 | 11 |
| 11 | Se 11 | 0.0055 −0.0165 0.0099 | 2.37 | 11.906 | 13 |
| 12 | Se 11 | 0.0165 0.0055 0.0099 | 1.55 | 7.617 | 11 |
| 13 | Ag 31 | 0.0055 −0.0165 0.0099 | 0.62 | 3.040 | 13 |
| 14 | Ag 36 | 0.0055 −0.0165 0.0099 | 0.61 | 3.001 | 13 |

## The run that the report quotes

```
DAV:   7    -0.566165519461E+03   -0.20903E-03   -0.65852E-04  5944   0.977E-02    0.804E-02
DAV:   8    -0.566165529969E+03   -0.10508E-04   -0.67128E-05  5648   0.716E-02    0.309E-02
DAV:   9    -0.566165546152E+03   -0.16182E-04   -0.88965E-05  5336   0.699E-02    0.667E-03
DAV:  10    -0.566165548318E+03   -0.21662E-05   -0.11969E-05  4056   0.151E-02    0.709E-03
DAV:  11    -0.566165549661E+03   -0.13432E-05   -0.80978E-07  2104   0.436E-03    0.573E-03
DAV:  12    -0.566165543939E+03    0.57217E-05   -0.98782E-07  2088   0.139E-02    0.125E-03
DAV:  13    -0.566165544487E+03   -0.54757E-06   -0.37082E-06  2792   0.406E-03
   1 F= -.56616554E+03 E0= -.56616554E+03  d E =-.499728E-12
```

```
  FREE ENERGIE OF THE ION-ELECTRON SYSTEM (eV)
  ---------------------------------------------------
  free  energy   TOTEN  =      -566.16554449 eV

  energy  without entropy=     -566.16554449  energy(sigma->0) =     -566.16554449
 POSITION                                       TOTAL-FORCE (eV/Angst)
 -----------------------------------------------------------------------------------
     -0.00000      0.00000      0.00000         0.002563     -0.003021     -0.002352
     -5.98626      0.00000     -0.00000        -0.033979     -0.052529      0.045264
     -2.99313      2.99313      5.41984        -0.001264      0.000679      0.001496
     -8.97939      2.99313     -5.41984         0.001333      0.003126      0.002094
     -5.98626      5.98626      0.00000        -0.001708      0.004027     -0.001182
     -2.99313      0.00000      8.12977         0.001594      0.000903     -0.001476
     -8.97939     -0.00000     -2.70992        -0.001767     -0.002391     -0.003266
     -5.98626      2.99313      2.70992        -0.001739      0.002223      0.001459
     -2.99313      5.98626     -2.70992         0.000225      0.001112      0.001152
     -8.97939      5.98626     -2.70992         0.066747     -0.079029      0.071045
     -7.25728     -1.51303      1.36490        -0.055605      0.188918     -0.136241
     -4.26964      1.49657      6.77481        -0.002603      0.000020      0.001469
    -10.25590      1.49656     -4.06488        -0.002463     -0.000809      0.002231
     -7.26277      4.48969      1.35496        -0.002353     -0.001099      0.001705
     -4.26964      7.48282     -4.06488        -0.003132     -0.000139      0.001470
     -1.49656      1.27651     -1.35496        -0.002122      0.001837     -0.000291
     -7.48282      1.27651     -1.35496         0.001219     -0.007953      0.011695
     -4.48969      4.26964      4.06488         0.000965      0.001639     -0.001779
    -10.47595      4.26964     -6.77481        -0.000246      0.001187     -0.003366
     -7.48282      7.26277     -1.35496         0.007007     -0.000052      0.005102
     -4.70975      7.48282      1.35496         0.001041     -0.001732      0.002745
     -7.70288     -1.49657     -4.06488         0.002611      0.000984      0.002286
     -4.70975      1.49656      1.35496        -0.002506     -0.005896      0.000987
     -1.71662      4.48969      6.77481         0.005803     -0.004268      0.000491
     -7.70288      4.48969     -4.06488         0.011581     -0.012407      0.001364
     -4.48969      4.70975     -1.35496         0.000452     -0.003671     -0.000554
    -10.47595      4.70975     -1.35496        -0.001055     -0.011081      0.008951
     -4.48969     -1.27651     -1.35496        -0.003882     -0.003285      0.001281
     -1.49657      1.71662      4.06488         0.004750     -0.005002      0.001953
     -7.48282      1.71662      4.06488         0.000619     -0.006341     -0.005317
     -8.97939      0.00000      2.70992         0.011483     -0.009957     -0.007437
     -5.98626      2.99313     -2.70992        -0.000166      0.002421     -0.002907
     -2.99313      5.98626      2.70992         0.000348      0.001293      0.000497
     -8.97939      5.98626     -8.12977        -0.000175     -0.000409     -0.000101
     -2.99313      0.00000      2.70992        -0.000140     -0.001670      0.000607
     -2.99313      2.99313     -0.00000         0.000918      0.000475     -0.001489
     -8.97939      2.99313      0.00000        -0.001636      0.002466     -0.000329
     -5.98626      5.98626     -5.41984        -0.000691     -0.000524      0.000995
     -0.00000      0.00000      5.41984        -0.002538      0.000639      0.000111
     -5.98626      0.00000      5.41984         0.000511     -0.000683     -0.000362
 -----------------------------------------------------------------------------------
    total drift:                               -0.000074     -0.000124     -0.000039
```

## Frequencies at the wave vectors that the supercell holds, in THz

(0.400, 0.200, 0.200): 0.92 1.10 1.15 1.45 1.56 1.69 2.52 2.75 3.61 3.88 4.06 4.14 4.40 4.70 4.85 4.93 5.82 6.14 10.24 10.33 10.79 11.00 11.19 11.59

Further known sources of error: the phonons' missing dipole–dipole term.
